# Thermal expansion and heat capacity: Na3Hg2HN6O19, polymorph S35

The nominal charges in Na3Hg2HN6O19 are Na +1, Hg +2, H +1, N +5 and O -2.

The phonons here are calculated in the learned interatomic potential that was used for the structure search.

## Polymorph S35

The structure (P1, 62 atoms) was taken from DFT and relaxed again in the learned potential, since phonons need a structure at rest in the forces that are used. Its volume went from 12.189 to 12.419 Å³ per atom, a change of 1.9%, and the furthest that an atom moved within the cell was 0.164 Å. The conventional cell is then a = 8.008, b = 8.150 and c = 11.807 Å, with α = 90.9°, β = 90.7° and γ = 91.7°.

The force constants come from moving each of the 62 atoms of the primitive cell by ±0.02 Å along three axes, in a supercell of 3472 atoms whose shortest repeat is 36.2 Å. On a mesh of 8×8×6 wave vectors, which avoids Γ, the frequencies reach 112.71 THz and average 16.37 THz. As interpolated, the lowest is imaginary, at 0.16i THz, and the 0.01% of the modes that are imaginary or under 0.1 THz are left out of every sum.

The softest interpolated modes were calculated again in supercells that hold their wave vectors, which are given in the conventional cell's reciprocal axes.

| q | Atoms in the supercell | Lowest mode as interpolated (THz) | Calculated directly (THz) |
| --- | --- | --- | --- |
| (−1/18, 1/18, 1/9) | 1116 | 0.19i | 0.19 |
| (1/8, 0, −1/8) | 496 | 0.18i | 0.28 |

The harmonic modes give the following.

| T (K) | Heat capacity at a fixed cell (J/(K mol of atoms)) | Vibrational entropy (J/(K mol of atoms)) |
| --- | --- | --- |
| 50 | 5.63 | 3.68 |
| 100 | 10.10 | 9.16 |
| 150 | 12.22 | 13.70 |
| 200 | 13.65 | 17.42 |
| 250 | 14.89 | 20.60 |
| 300 | 16.03 | 23.41 |
| 350 | 17.06 | 25.96 |
| 400 | 17.97 | 28.30 |
| 450 | 18.77 | 30.47 |
| 500 | 19.46 | 32.48 |
| 600 | 20.58 | 36.13 |
| 700 | 21.41 | 39.37 |
| 800 | 22.04 | 42.27 |
| 900 | 22.52 | 44.90 |
| 1000 | 22.89 | 47.29 |

As a test, six supercells were drawn from the harmonic phonons' own distribution of displacements, with zero-point motion. This is the rms force that the harmonic constants miss in them, as a share of the whole, at the first of 100, 300 and 600 K where it passes 40%. The test's supercell is smaller than the phonons', and has harmonic constants of its own. A large share need not shift an element's mean frequency much.

| T (K) | All atoms of S35 | H | N | O | Na | Hg |
| --- | --- | --- | --- | --- | --- | --- |
| 100 | 31% | 61% | 22% | 34% | 35% | 28% |
| 300 | 48% | 60% | 29% | 57% | 79% | 46% |

Polymorph S35's thermal expansion couldn't be calculated. To first order, warming to 300 K would strain it by 0.8% in the mean and 3.9% along one direction, and that theory is used only up to 1.7% and 3%. On the 8×8×6 mesh that gives the expansion, which can miss softer modes between its points, its lowest interpolated branch reaches 0.16i THz, and so soft a branch can make the strains from warming far too large. With the force constants interpolated between the supercell's own wave vectors, S35 has imaginary modes down to 0.19i THz, which are left out of any sum that meets them. At q = (−1/18, 1/18, 1/9) in the conventional cell's reciprocal axes, interpolation gives 0.19i THz, and a supercell that holds that wave vector gives 0.19 THz. So that mode is an artefact of the interpolation. In S35 48% of the rms force at 300 K isn't harmonic, so its values at that temperature and above are rough. For H in S35 61% of the rms force isn't harmonic at 100 K, so that element's motion is rough from there. No separate long-range electric term is added to the phonons, so the splitting of longitudinal from transverse optical modes is missing at Γ and rough near it. Values above room temperature assume that the phase survives.
